# Optical properties: ScTl8FeBr12Cl2, polymorph S921

The nominal charges in ScTl8FeBr12Cl2 are Sc +3, Tl +1, Fe +3, Br -1 and Cl -1.

Optical properties of ScTl8FeBr12Cl2 in polymorph S921
Structure: S921 (P1), 24 atoms
Spins: parallel, as relaxed; U − J: Fe 2.5 eV, as calculated in VASP for this composition, chosen within the range tried to match HSE06's moment
Method: independent electrons in r²SCAN+rVV10+U, shifted by 0.47 eV to HSE06's gap
Left out: excitons, local fields (not in the ±; a field response has them), transitions that need a phonon, spin–orbit coupling in the spectrum, bands over 24 eV up, transitions within an open shell
Not converged: absorption just above the edge, and so its onset and a film's efficiency


VASP, diagonal of the static dielectric tensor before the shift (principal values and birefringence use the whole tensor)
     E(ev)        X           Y           Z
    0.000000    5.183214    5.373933    5.222911

VASP, HSE06's levels at the band edges (eV)
 spin component 2
 k-point     6 :       0.5000    0.0000    0.5000
  band No.  band energies     occupation
    119      -0.1870      1.00000
    120       0.0987      1.00000
    121       2.2381      0.00000
    122       2.3033      0.00000
 spin component 2
 k-point     5 :       0.0000    0.0000    0.5000
  band No.  band energies     occupation
    119      -0.1785      1.00000
    120      -0.0392      1.00000
    121       2.2265      0.00000
    122       2.2692      0.00000

Direct transitions in r²SCAN+rVV10+U, with oscillator strengths f along x, y, z
lowest: 1.670 eV at (0.5, 0, -0.5) in spin 2, (Br p 68% and Tl s 27%) → (Fe d 92%), f = 0.0001, 0.0466, 0.1946

First and highest prominent peaks of the mean ε₂ below 12 eV
2.86 eV: 1.19, Br p → Fe d 66% and Tl s → Fe d 11%
6.14 eV: 7.67, Br p → Tl p 39% and Br p → Sc d 15%
10.84 eV: 3.21, Br p → Br d 22% and Br p → Br p 14%

Gap within each spin, in r²SCAN+U and in HSE06, both at 500 eV on a 2×2×2 mesh plus the band edges' points, with no rVV10 (eV)
spin 1: 3.16, 3.64
spin 2: 1.67, 2.13

Colour of daylight after 10 µm (CIELAB)
after the shift: L* 62, a* 76, b* 106
with no shift: L* 0, a* 0, b* 0

Values (± is the change between k-meshes, and at least the last digit)
Gap in r²SCAN+rVV10+U (eV): 1.66
Gap in HSE06 (eV): 2.13 ± 0.11
Least direct gap after the shift (eV): 2.14 ± 0.11
Gap in HSE06 with r²SCAN+U's spin–orbit change (eV): 2.07 ± 0.11
Mean electronic permittivity after the shift: 4.93 ± 0.08
Most that the missing bands could add to it, by the sum rule: 0.23
Mean permittivity with no shift: 5.26
Mean index at 1064 nm: 2.263 ± 0.021
Birefringence at 1064 nm without local fields: 0.082 ± 0.008
Energy at which absorption first reaches 1 per µm (eV): 2.15 ± 0.11
Absorption 0.5 eV above the least direct gap (1/µm): 6.0 ± 0.3
Ideal solar efficiency of a 500 nm film (%): 19.0 ± 2.2
Solar limit of a perfect absorber with the same gap (%): 20.1 ± 2.4



Wall time and hardware
r²SCAN+rVV10+U, self-consistent (for the spectrum), in VASP at 600 eV, 24 atoms of S921 (P1), 14 k-points, 148 bands: 1909 s on 16 CPU cores (AMD EPYC)
r²SCAN+rVV10+U, dielectric function at the held density (for the spectrum), in VASP at 600 eV, 24 atoms of S921 (P1), 8 k-points, 336 bands: 817 s on 16 CPU cores (AMD EPYC)
r²SCAN+rVV10+U, dielectric function at the held density (for the spectrum), in VASP at 600 eV, 24 atoms of S921 (P1), 14 k-points, 336 bands: 1420 s on 16 CPU cores (AMD EPYC)
r²SCAN+rVV10+U, dipoles at single k-points at the held density (for the spectrum), in VASP at 600 eV, 24 atoms of S921 (P1), 4 k-points, 160 bands: 415 s on 16 CPU cores (AMD EPYC)
r²SCAN+U, self-consistent (for HSE06's gap), in VASP at 500 eV, 24 atoms of S921 (P1), 8 k-points, 147 bands: 617 s on 16 CPU cores (AMD EPYC)
r²SCAN+U, continued with the band edges' points (for HSE06's gap), in VASP at 500 eV, 24 atoms of S921 (P1), 8 k-points, 147 bands: 314 s on 16 CPU cores (AMD EPYC)
HSE06, self-consistent from converged r²SCAN+U orbitals (for HSE06's gap), in VASP at 500 eV, 24 atoms of S921 (P1), 8 k-points, 136 bands: 4144 s on 16 CPU cores (AMD EPYC)
r²SCAN+U, self-consistent (for the error bar of HSE06's gap), in VASP at 500 eV, 24 atoms of S921 (P1), 1 k-point, 148 bands: 88 s on 16 CPU cores (AMD EPYC)
r²SCAN+U, continued with the band edges' points (for the error bar of HSE06's gap), in VASP at 500 eV, 24 atoms of S921 (P1), 3 k-points, 148 bands: 119 s on 16 CPU cores (AMD EPYC)
HSE06, self-consistent from converged r²SCAN+U orbitals (for the error bar of HSE06's gap), in VASP at 500 eV, 24 atoms of S921 (P1), 3 k-points, 144 bands: 228 s on 16 CPU cores (AMD EPYC)
r²SCAN+U, self-consistent (for the spin–orbit change), in VASP at 500 eV, 24 atoms of S921 (P1), 8 k-points, 147 bands: 273 s on 16 CPU cores (AMD EPYC)
r²SCAN+U, continued with the band edges' points (for the spin–orbit change), in VASP at 500 eV, 24 atoms of S921 (P1), 8 k-points, 147 bands: 120 s on 16 CPU cores (AMD EPYC)
Rough PBE+U steps, only to start the orbitals of spinors (for the spin–orbit change), in VASP at 500 eV, 24 atoms of S921 (P1), 8 k-points, 294 bands: 263 s on 16 CPU cores (AMD EPYC)
r²SCAN+U with spin–orbit coupling, self-consistent (for the spin–orbit change), in VASP at 500 eV, 24 atoms of S921 (P1), 8 k-points, 294 bands: 1691 s on 16 CPU cores (AMD EPYC)
r²SCAN+U with spin–orbit coupling, continued with the band edges' points (for the spin–orbit change), in VASP at 500 eV, 24 atoms of S921 (P1), 8 k-points, 294 bands: 693 s on 16 CPU cores (AMD EPYC)

Further known sources of error: the limited number of empty bands.
